# A search for the first reaction for F1-1: Li18ScAlCrGa2FeP12

Its self-consistent runs, the preliminary ones and those for corrections included. Energies and band edges depend on the cutoff and k-points, and different programs and functionals share no zero
| Program | Functional | Cutoff (eV) | Cell | Å³/atom | k-points | Energy (eV) | Pressure (GPa) | Largest force (eV/Å) |
| --- | --- | --- | --- | --- | --- | --- | --- | --- |
| VASP | r2scan+rvv10 (spin) | 500 | Cr4P4 | 12.566 | 16 | −105.29585 |  | 0.1022 |
| VASP | r2scan+rvv10 (spin) | 600 | Cr4P4 | 12.642 | 22 | −105.38688 | −0.025 | 0.0145 |
| VASP | r2scan+rvv10 | 500 | Cr4P4 | 12.642 | 54 | −104.51342 |  | 0.9898 |
| VASP | r2scan+rvv10 (spin) | 500 | Cr4P4 | 12.642 | 54 | −105.31179 |  | 0.0546 |
| VASP | r2scan+rvv10 (spin) | 500 | Cr4P4 | 12.642 | 54 | −105.20005 |  | 0.3878 |
| VASP | r2scan+rvv10 (spin) | 500 | Cr4P4 | 12.642 | 54 | −105.07382 |  | 0.1153 |
| VASP | r2scan+rvv10 (spin) | 500 | Cr4P4 | 12.642 | 54 | −105.39427 |  | 0.2874 |
| VASP | r2scan+rvv10 (spin) | 500 | Cr8P8 | 12.642 | 40 | −211.20477 |  | 0.1930 |
| VASP | r2scan+rvv10 (spin) | 500 | Cr4P4 | 12.642 | 56 | −105.30949 |  | 0.0571 |
| VASP | r2scan+rvv10 (spin) | 500 | Cr8P8 | 12.642 | 63 | −211.02183 |  | 0.5428 |
| VASP | r2scan+rvv10 (spin) | 500 | Cr8P8 | 12.642 | 40 | −210.54479 |  | 0.3437 |
| VASP | r2scan+rvv10 (spin) | 500 | Cr4P4 | 12.642 | 60 | −105.30817 |  | 0.0484 |
| VASP | r2scan+rvv10 (spin) | 500 | Cr4P4 | 14.426 | 52 | −104.91889 |  | 0.6515 |
| VASP | r2scan+rvv10 (spin) | 500 | Cr4P4 | 14.426 | 52 | −105.14059 |  | 0.3967 |
| VASP | r2scan+rvv10 (spin) | 500 | Cr4P4 | 14.426 | 52 | −104.50033 |  | 0.9989 |
| VASP | r2scan+rvv10 (spin) | 600 | Cr4P4 | 13.763 | 22 | −106.06781 | 0.008 | 0.0073 |
| VASP | r2scan+rvv10 (spin) | 600 | Cr4P4 | 13.739 | 20 | −106.07056 | 0.014 | 0.0074 |
| VASP | r2scan+rvv10 (spin) | 600 | Cr8P8 | 13.069 | 14 | −211.55663 | −0.065 | 0.0115 |
| VASP | r2scan+rvv10 (spin) | 600 | Cr4P4 | 13.980 | 20 | −105.76838 | −0.012 | 0.0201 |
| VASP | r2scan+rvv10 (spin) | 600 | Cr4P4 | 13.968 | 20 | −105.76861 | −0.056 | 0.0129 |
| VASP | r2scan+rvv10 (spin) | 600 | Cr4P4 | 13.739 | 81 | −106.06929 | 0.163 | 0.0183 |
| VASP | r2scan+rvv10 (spin) | 600 | Cr4P4 | 13.968 | 81 | −105.75889 | 0.247 | 0.0158 |
| VASP | r2scan+rvv10 (spin) | 500 | Cr4P4 | 12.566 | 60 | −105.29721 |  | 0.1257 |
| VASP | r2scan+rvv10 (spin) | 500 | Cr4P4 | 12.566 | 60 | −105.38540 |  | 0.3082 |
| VASP | r2scan+rvv10 (spin) | 500 | Cr4P4 | 12.566 | 60 | −105.06675 |  | 0.1953 |
| VASP | r2scan+rvv10 (spin) | 500 | Cr4P4 | 13.739 | 52 | −105.45499 |  | 0.5110 |
| VASP | r2scan+rvv10 (spin) | 500 | Cr4P4 | 13.739 | 52 | −105.99468 |  | 0.0181 |
| VASP | r2scan+rvv10 (spin) | 500 | Cr4P4 | 13.739 | 52 | −105.16076 |  | 1.0538 |
| VASP | r2scan+rvv10 (spin) | 500 | Cr4P4 | 13.739 | 52 | −105.44168 |  | 0.5218 |
| VASP | r2scan+rvv10 (spin) | 500 | Cr8P8 | 13.739 | 32 | −211.28038 |  | 0.5718 |
| VASP | r2scan+rvv10 (spin) | 500 | Fe4P4 | 11.047 | 16 | −99.70680 |  | 0.0627 |
| VASP | r2scan+rvv10 (spin) | 600 | Fe4P4 | 11.061 | 24 | −99.98262 | 0.056 | 0.0172 |
| VASP | r2scan+rvv10 | 500 | Fe4P4 | 11.061 | 60 | −99.33775 |  | 0.3709 |
| VASP | r2scan+rvv10 (spin) | 500 | Fe4P4 | 11.061 | 60 | −99.69493 |  | 0.0404 |
| VASP | r2scan+rvv10 (spin) | 500 | Fe4P4 | 11.061 | 60 | −99.81320 |  | 0.0741 |
| VASP | r2scan+rvv10 (spin) | 500 | Fe4P4 | 11.061 | 60 | −99.85314 |  | 0.0580 |
| VASP | r2scan+rvv10 (spin) | 500 | Fe4P4 | 11.061 | 60 | −99.95762 |  | 0.1458 |
| VASP | r2scan+rvv10 (spin) | 500 | Fe8P8 | 11.061 | 48 | −198.68580 |  | 0.3544 |
| VASP | r2scan+rvv10 (spin) | 500 | Fe4P4 | 11.061 | 63 | −99.69807 |  | 0.0717 |
| VASP | r2scan+rvv10 (spin) | 500 | Fe8P8 | 11.061 | 54 | −198.68128 |  | 0.3595 |
| VASP | r2scan+rvv10 (spin) | 500 | Fe4P4 | 11.061 | 69 | −99.69607 |  | 0.0646 |
| VASP | r2scan+rvv10 (spin) | 500 | Fe8P8 | 11.061 | 54 | −198.68130 |  | 0.3630 |
| VASP | r2scan+rvv10 (spin) | 500 | Fe4P4 | 12.622 | 52 | −98.71057 |  | 0.4208 |
| VASP | r2scan+rvv10 (spin) | 500 | Fe4P4 | 12.622 | 52 | −99.35559 |  | 0.5236 |
| VASP | r2scan+rvv10 (spin) | 500 | Fe4P4 | 12.622 | 52 | −99.05486 |  | 0.4396 |
| VASP | r2scan+rvv10 (spin) | 600 | Fe4P4 | 11.211 | 24 | −100.26757 | 0.251 | 0.0128 |
| VASP | r2scan+rvv10 (spin) | 600 | Fe4P4 | 11.225 | 24 | −100.26800 | 0.118 | 0.0191 |
| VASP | r2scan+rvv10 (spin) | 600 | Fe4P4 | 11.211 | 99 | −100.26298 | 0.175 | 0.0073 |
| VASP | r2scan+rvv10 (spin) | 600 | Fe4P4 | 11.225 | 99 | −100.26297 | −0.047 | 0.0242 |
| VASP | r2scan+rvv10 (spin) | 500 | Li6P2 | 14.714 | 10 | −48.40952 |  | 0.0117 |
| VASP | r2scan+rvv10 | 600 | Li6P2 | 14.565 | 8 | −48.41711 | 0.006 | 0.0061 |
| VASP | r2scan+rvv10 | 600 | Li6P2 | 14.565 | 24 | −48.44381 | −0.128 | 0.0093 |
| VASP | r2scan+rvv10 (spin) | 500 | Sc1P1 | 18.893 | 10 | −25.83370 |  | 0.0000 |
| VASP | r2scan+rvv10 | 600 | Sc1P1 | 18.618 | 29 | −25.85864 | 0.175 | 0.0000 |
| VASP | r2scan+rvv10 (spin) | 500 | Sc1P1 | 18.618 | 45 | −25.84605 |  | 0.0000 |
| VASP | r2scan+rvv10 | 500 | Sc1P1 | 18.618 | 45 | −25.84605 |  | 0.0000 |
| VASP | r2scan+rvv10 | 600 | Sc1P1 | 18.618 | 104 | −25.85796 | 0.212 | 0.0000 |
| VASP | r2scan+rvv10 (spin) | 500 | Al2Li6P4 | 16.582 | 11 | −83.34404 |  | 0.0753 |
| VASP | r2scan+rvv10 | 600 | Al2Li6P4 | 16.410 | 6 | −83.25833 | 0.024 | 0.0132 |
| VASP | r2scan+rvv10 | 600 | Al2Li6P4 | 16.410 | 22 | −83.37023 | −0.138 | 0.0824 |
| VASP | r2scan+rvv10 (spin) | 500 | Ga4Li12P8 | 16.342 | 8 | −181.24568 |  | 0.0680 |
| VASP | r2scan+rvv10 | 600 | Ga4Li12P8 | 16.317 | 5 | −180.97805 | 0.001 | 0.0183 |
| VASP | r2scan+rvv10 | 600 | Ga4Li12P8 | 16.317 | 14 | −181.31466 | −0.188 | 0.0776 |
| VASP | r2scan+rvv10 (spin) | 500 | Mg4O8 | 9.434 | 8 | −85.56784 |  | 0.1088 |
| VASP | r2scan+rvv10 | 600 | Mg4O8 | 9.289 | 6 | −85.58660 | 0.085 | 0.0065 |
| VASP | r2scan+rvv10 | 600 | Mg4O8 | 9.289 | 22 | −85.58614 | 0.089 | 0.0067 |
| VASP | r2scan+rvv10 (spin) | 500 | Mg1O1 | 9.263 | 16 | −15.89598 |  | 0.0000 |
| VASP | r2scan+rvv10 | 600 | Mg1O1 | 9.173 | 16 | −15.89379 | 0.041 | 0.0000 |
| VASP | r2scan+rvv10 | 600 | Mg1O1 | 9.173 | 47 | −15.89402 | 0.042 | 0.0000 |
| VASP | r2scan+rvv10 (spin) | 500 | Mg12O12 | 9.341 | 7 | −189.66485 |  | 0.0317 |
| VASP | r2scan+rvv10 | 600 | Mg12O12 | 9.227 | 6 | −189.64492 | 0.024 | 0.0032 |
| VASP | r2scan+rvv10 | 600 | Mg12O12 | 9.227 | 14 | −189.64770 | 0.016 | 0.0028 |
| VASP | r2scan+rvv10 (spin) | 500 | Mg8O8 | 9.372 | 8 | −126.07959 |  | 0.0653 |
| VASP | r2scan+rvv10 | 600 | Mg8O8 | 9.251 | 8 | −126.07333 | 0.035 | 0.0068 |
| VASP | r2scan+rvv10 | 600 | Mg8O8 | 9.251 | 21 | −126.07379 | 0.041 | 0.0067 |
| VASP | r2scan+rvv10 (spin) | 500 | Li1Al1O2 | 7.961 | 28 | −34.36705 |  | 0.0672 |
| VASP | r2scan+rvv10 | 600 | Li1Al1O2 | 7.921 | 16 | −34.37169 | 0.074 | 0.0073 |
| VASP | r2scan+rvv10 | 600 | Li1Al1O2 | 7.921 | 88 | −34.37226 | 0.076 | 0.0078 |
| VASP | r2scan+rvv10 (spin) | 500 | Li1Mg1P1 | 17.798 | 10 | −19.63188 |  | 0.0000 |
| VASP | r2scan+rvv10 | 600 | Li1Mg1P1 | 17.763 | 8 | −19.60815 | −0.003 | 0.0000 |
| VASP | r2scan+rvv10 | 600 | Li1Mg1P1 | 17.763 | 20 | −19.64447 | −0.117 | 0.0000 |
